# Excerpts of the magnetic runs: MnSnOF6 (part 3 of 4)

These runs are our DFT code's, and start from VASP's structure. Unless another functional is named they are based on r²SCAN, with a Hubbard U where the polymorph has one.

The nominal charges in MnSnOF6 are Mn +4, Sn +4, O -2 and F -1.

The order that is called the lowest from here on, polymorph S62
ududdu in 100/010/001

Heisenberg fit, E = −Σ J s·s′ over pairs of unit spins within 7.0 Å, polymorph S62: 32 orders, rms energy 7.555 meV, rms miss of an order that is left out 0.446 meV
pair   distance (Å)  pairs a cell  J (meV)  error (meV)
Mn–Mn  5.23–5.23     2             -0.161   0.033
Mn–Mn  5.42–5.50     4             -0.338   0.017
Mn–Mn  5.70–5.73     6             -0.680   0.017
Mn–Mn  6.01–6.01     1             -0.034   0.059
Mn–Mn  6.16–6.16     1             -0.261   0.056
Mn–Mn  6.37–6.39     2             -0.104   0.039
Mn–Mn  6.53–6.63     7             -0.057   0.018
Mn–Mn  6.82–6.82     1             -0.112   0.051
Mn–O   4.03–4.12     3             -0.097   0.029
Mn–O   4.14–4.14     1             -0.001   0.054
Mn–O   4.28–4.35     5             0.109    0.019
Mn–O   4.42–4.50     2             0.051    0.039
Mn–O   4.56–4.56     1             0.001    0.060
Mn–O   6.99–6.99     1             -0.040   0.046
O–O    4.03–4.10     2             -0.332   0.028
O–O    6.63–6.63     2             0.079    0.043




Classical Monte Carlo on the fitted couplings, without anisotropy, polymorph S62. The order parameter m is the root of the spins' share in their strongest wavevector, and the other columns are the largest cell's. χ is from the net moment's mean square with nothing subtracted, so in a cell with a net moment it grows with the cell
T (K)  m, 576 spins  m, 1152 spins  m, 2880 spins  C (k_B a spin)  χ (μB/T a spin)  net moment / saturation  wavevector
1.58   0.838         0.837          0.834          1.18            0.104            0.005                    0 0 0
2      0.784         0.786          0.784          1.28            0.111            0.005                    0 0 0
2.59   0.712         0.709          0.702          1.03            0.117            0.006                    0 0 0
3.44   0.604         0.605          0.595          0.99            0.11             0.007                    0 0 0
4.57   0.448         0.459          0.439          1.29            0.117            0.008                    0 0 0
5.65   0.277         0.231          0.172          0.86            0.13             0.010                    0.1 0 0
7.5    0.213         0.157          0.105          0.52            0.126            0.011                    0 0 0.167
9.95   0.193         0.142          0.093          0.25            0.116            0.012                    0 0 0.167
12.3   0.188         0.138          0.090          0.14            0.111            0.013                    0.1 0 0.167

Peaks in that Monte Carlo, polymorph S62
spins  peak of m's variance (K)  maximum of smoothed C (K)  its height (k_B a spin)
576    4.88                      1.7                        1.35
1152   5.02                      4.9                        1.47
2880   5.14                      5                          1.40
peak of m's variance for 8 sets of couplings drawn from the fit's errors, each cooled through half as many temperatures, 576 spins (K): 3.91, 4.58, 4.65, 4.42, 4.54, 4.7, 3.51, 4.16
their standard deviation (K): 0.42
m at the lowest temperature (0.311 K), from the smallest cell to the largest: 0.970, 0.970, 0.970
the largest cell's strongest wavevector at the 42 temperatures below the peak: 0 0 0 at 42
its highest m there: 0.970

The lowest order after its own relaxation in r²SCAN+U+D4, polymorph S62
state         atoms  volume (Å³ an atom)  space group  E (eV)        gap (eV)  moments (μB)
lowest order  36     16.463               P1           -61488.13554  3.249     O +0.56,-0.56,+0.58,-0.58 Mn +4.26,-4.25,-4.26,+4.27


Our DFT code, the lowest of the runs with spin–orbit coupling, polymorph S62. Fully relativistic potentials give this energy a zero of its own.
Magnetization: |M| = 0.0000 μB,  M = (+0.0000, +0.0000, +0.0000) μB
E sigma→0 (E₀):  -61439.947426 eV
--- Hubbard shell moments (per corrected site; Tr N in electrons; μ in μ_B) ---
  shell 0 (Mn): Tr N=5.1497  μ_S=(+1.8626, -0.0288, +4.4191)  μ_L=(+0.0002, -0.0000, +0.0003)  μ=(+1.8628, -0.0288, +4.4194)
  shell 1 (Mn): Tr N=5.1489  μ_S=(-1.8630, +0.0288, -4.4200)  μ_L=(-0.0002, +0.0000, -0.0003)  μ=(-1.8631, +0.0288, -4.4204)
  shell 2 (Mn): Tr N=5.1499  μ_S=(-1.8619, +0.0288, -4.4176)  μ_L=(-0.0001, +0.0000, -0.0003)  μ=(-1.8621, +0.0288, -4.4179)
  shell 3 (Mn): Tr N=5.1474  μ_S=(+1.8639, -0.0288, +4.4222)  μ_L=(+0.0001, -0.0000, +0.0003)  μ=(+1.8640, -0.0288, +4.4225)



Our DFT code, high-frequency dielectric tensor by linear response in HSE06, polymorph S62, and the hybrid's share of exact exchange
  1.977    0.001   -0.041
  0.001    1.968   -0.000
 -0.041   -0.000    1.897
3 / trace = 3 / 5.841 = 0.514
Our DFT code warned that the k-mesh looks too coarse for this response.

On the structure relaxed in r2SCAN+EpsX+D4, polymorph S62 (36 atoms, P1, 15.944 Å³ an atom). The gaps are between the points of a coarse k-mesh, and so are upper limits
method and order                E (eV)        gap (eV)  net moment (μB)  moments (μB)
r2SCAN+EpsX+D4, lowest order    -61461.28937  9.383     0.0              O +0.55,-0.55,+0.58,-0.58 Mn +4.32,-4.31,-4.32,+4.32
r2SCAN+EpsX+D4, parallel spins  -61461.28475  9.084     24.0             O +0.55,+0.55,+0.58,+0.58 Mn +4.32,+4.31,+4.32,+4.32
HSE06+D4, lowest order          -61380.26418  4.759     0.0              O +0.52,-0.52,+0.55,-0.55 Mn +4.25,-4.23,-4.24,+4.25

The lowest order's own cell after that relaxation, and its moments over 0.3 μB, polymorph S62
a =   6.5609  -0.0003  -0.0203  (Å; length 6.561)
b =  -0.0027   8.0234   0.0005  (Å; length 8.023)
c =  -0.5479  -0.0022  10.9053  (Å; length 10.919)
element  fractional position   moment (μB)
O        0.6011 0.0169 0.9708  +0.55
O        0.6077 0.5040 0.9667  -0.55
O        0.4485 0.9963 0.0187  +0.58
O        0.4577 0.5193 0.0180  -0.58
Mn       0.4484 0.2587 0.6809  +4.32
Mn       0.5407 0.7590 0.3235  -4.31
Mn       0.0164 0.7585 0.8195  -4.32
Mn       0.0183 0.2589 0.1848  +4.32

Starting structure, polymorph S7, as r²SCAN+rVV10 relaxed it
atoms  volume (Å³ an atom)
36     14.966

Our DFT code, linear response in r²SCAN+U, polymorph S7, in a first state, with U in = Mn 4.0 eV, cell repeated 1×1×1
Crystal: 36 atoms, lattice volume = 538.783 Å³
Mn (atom 28 and its equivalents): n₀ = 5.1331, χ₀ = -0.0289 eV⁻¹, χ = -0.0268 eV⁻¹, U = 2.635 eV
Mn (atom 29 and its equivalents): n₀ = 5.1331, χ₀ = -0.0289 eV⁻¹, χ = -0.0268 eV⁻¹, U = 2.635 eV

Our DFT code, linear response in r²SCAN+U, polymorph S7, in the lowest state of the search below, with U in = Mn 2.63 eV, cell repeated 1×1×1
Crystal: 36 atoms, lattice volume = 538.783 Å³
Mn (atom 28 and its equivalents): n₀ = 5.1444, χ₀ = -0.0339 eV⁻¹, χ = -0.0308 eV⁻¹, U = 2.984 eV
Mn (atom 29 and its equivalents): n₀ = 5.1444, χ₀ = -0.0339 eV⁻¹, χ = -0.0308 eV⁻¹, U = 2.984 eV

U by element, polymorph S7. The U used comes from the state before the last search, as the mean over that element's sites, and the last column is how far it moves when recalculated in that search's lowest state
element  U used (eV)  from             change (eV)
Mn       2.63         linear response  0.35

Occupation-matrix control in r²SCAN+U, polymorph S7, Mn with 3 electrons: 12 of 12 starts converged, and the lowest 10 end within 1 meV an ion of each other
above lowest (eV an ion)  gap (eV)  moments (μB)
0.0000                    2.58      O |m| 0.56 to 0.56 Mn |m| 4.25 to 4.25

Our DFT code, U-ramping in r²SCAN+U, polymorph S7 (some columns)
ramp step   1: up U = 0.0000 eV  F+E_penalty+E_count = -61487.87421438 eV  (n_scf = 20, accepted)
ramp step   2: up U = 0.2500 eV  F+E_penalty+E_count = -61487.75106630 eV  (n_scf = 10, accepted)
ramp step   3: up U = 0.5000 eV  F+E_penalty+E_count = -61487.63036027 eV  (n_scf = 10, accepted)
ramp step   4: up U = 1.0000 eV  F+E_penalty+E_count = -61487.39593387 eV  (n_scf = 10, accepted)
ramp step   5: up U = 1.5000 eV  F+E_penalty+E_count = -61487.17030395 eV  (n_scf = 10, accepted)
ramp step   6: up U = 2.2500 eV  F+E_penalty+E_count = -61486.84714199 eV  (n_scf = 11, accepted)
ramp step   7: up U = 2.6300 eV  F+E_penalty+E_count = -61486.68994775 eV  (n_scf = 10, accepted)

The routes to the ground state at that U, polymorph S7. Each is named for its start, which the run is free to leave. The fillings tried have the nominal charge's count of electrons, or one within an electron of it. Where none of them beat the state that the search began with, an element's lowest filling is that state's
route                          E (eV)        gap (eV)  moments (μB)
lowest of all                  -61486.72624  2.579     O +0.56,+0.56,+0.56,+0.56 Mn -4.25,+4.25,-4.25,+4.25
each element's lowest filling  -61486.68995  2.582     O +0.56,+0.56,+0.56,+0.56 Mn +4.25,+4.25,+4.25,+4.25
Our code's search              -61486.72624  2.579     O +0.56,+0.56,+0.56,+0.56 Mn -4.25,+4.25,-4.25,+4.25
U-ramping                      -61486.68995  2.582     O +0.56,+0.56,+0.56,+0.56 Mn +4.25,+4.25,+4.25,+4.25

The state that goes on, after relaxation of the cell and atoms in r²SCAN+U+D4, polymorph S7
state      atoms  volume (Å³ an atom)  space group  E (eV)        gap (eV)  moments (μB)
filling 1  36     15.176               P4_2/mcm     -61488.51952  2.836     O +0.56,+0.56,+0.56,+0.56 Mn +4.28,+4.28,+4.28,+4.28

The primitive cell to which the supercells and wavevectors below refer, and its spins, polymorph S7
a =   5.7773  -5.7759  -0.0002  (Å; length 8.169)
b =   5.7774   5.7760   0.0011  (Å; length 8.169)
c =  -0.0019   0.0009   8.1860  (Å; length 8.186)
element  fractional position   moment (μB)
O        0.4992 0.5004 0.8232  +0.56
O        0.5000 0.5006 0.1762  +0.56
Mn       0.2533 0.2536 0.4998  +4.28
Mn       0.7465 0.2538 0.9997  +4.28
Mn       0.7466 0.7471 0.4995  +4.28
Mn       0.2532 0.7469 0.9997  +4.28

Collinear spin orders in r²SCAN+U, polymorph S7, with each oxygen molecule as one spin at its centre: the lowest 14 of 22, each against parallel spins in its own supercell (rows of the matrix on the primitive cell)
supercell    spins         above parallel (meV a primitive cell)  gap (eV)
110/020/001  uudddddduuuu  -38.167                                2.97
100/011/002  uududddduuud  -36.375                                2.99
100/010/001  uduudd        -34.503                                2.95
100/011/002  uudududuudud  -34.230                                3.02
100/010/001  ududud        -33.988                                2.94
110/020/001  uudddduduuuu  -33.951                                2.96
100/020/001  uudddddduuuu  -33.539                                2.85
100/010/001  uuuudd        -31.993                                2.84
100/010/001  uuudud        -31.628                                2.84
100/020/001  uuudduuuduud  -30.757                                2.94
110/020/001  uduuuuuddddd  -29.669                                3.06
110/020/001  ududududdudu  -29.311                                3.08
110/020/001  uuudududdudu  -28.129                                2.98
100/011/002  uduudduddduu  -27.948                                3.06

The order that is called the lowest from here on, polymorph S7
uudddddduuuu in 110/020/001

Heisenberg fit, E = −Σ J s·s′ over pairs of unit spins within 7.0 Å, polymorph S7: 22 orders, rms energy 29.290 meV, rms miss of an order that is left out 0.096 meV
pair   distance (Å)  pairs a cell  J (meV)  error (meV)
Mn–Mn  5.70–5.70     2             -0.357   0.010
Mn–Mn  5.74–5.75     8             -0.631   0.003
Mn–Mn  5.78–5.78     4             -0.721   0.005
Mn–Mn  5.82–5.82     8             -0.652   0.003
Mn–Mn  5.85–5.85     2             -0.865   0.009
Mn–O   3.51–3.51     8             -1.367   0.005
Mn–O   6.77–6.77     8             -0.007   0.005
Mn–O   6.79–6.79     16            0.001    0.002
O–O    4.09–4.10     2             -0.619   0.009

Our DFT code, HSE06, polymorph S7, the lowest order, run in supercell 110/020/001
Crystal: 72 atoms, lattice volume = 1092.642 Å³
Magnetization: 0.0000 μB (308.0000 up, 308.0000 down)
Absolute magnetization: 47.8188 μB (∫|ρ↑−ρ↓|, with the PAW one-centre terms)
E sigma→0 (E₀):  -122754.344362 eV

Our DFT code, HSE06, polymorph S7, a rival (uduudd in 100/010/001), run in supercell 110/020/001
Crystal: 72 atoms, lattice volume = 1092.642 Å³
Magnetization: 0.0000 μB (308.0000 up, 308.0000 down)
Absolute magnetization: 47.9260 μB (∫|ρ↑−ρ↓|, with the PAW one-centre terms)
E sigma→0 (E₀):  -122754.337666 eV


Classical Monte Carlo on the fitted couplings, without anisotropy, polymorph S7. The order parameter m is the root of the spins' share in their strongest wavevector, and the other columns are the largest cell's. χ is from the net moment's mean square with nothing subtracted, so in a cell with a net moment it grows with the cell
T (K)  m, 384 spins  m, 1296 spins  m, 3072 spins  C (k_B a spin)  χ (μB/T a spin)  net moment / saturation  wavevector
1.66   0.883         0.879          0.877          0.83            0.0614           0.003                    0.5 0.5 0
2.05   0.858         0.852          0.849          0.98            0.0579           0.004                    0.5 0.5 0
2.72   0.810         0.801          0.797          0.96            0.0566           0.004                    0.5 0.5 0
3.6    0.741         0.728          0.721          1.12            0.0586           0.005                    0.5 0.5 0
4.79   0.599         0.571          0.561          1.92            0.069            0.006                    0.5 0.5 0
5.92   0.283         0.177          0.126          0.96            0.0634           0.007                    0.5 0.5 0
7.85   0.235         0.139          0.095          0.59            0.0688           0.008                    0.5 0.5 0.125
10     0.230         0.133          0.090          0.61            0.0617           0.009                    0.375 0.25 0.75
12.9   0.225         0.131          0.088          0.43            0.0562           0.009                    0 0 0.125

Peaks in that Monte Carlo, polymorph S7
spins  peak of m's variance (K)  maximum of smoothed C (K)  its height (k_B a spin)
384    5.51                      5.14                       1.96
1296   5.49                      5.14                       2.02
3072   5.45                      5.14                       2.43
peak of m's variance for 8 sets of couplings drawn from the fit's errors, each cooled through half as many temperatures, 384 spins (K): 5.28, 5.28, 5.43, 5.35, 5.26, 5.35, 5.34, 5.26
their standard deviation (K): 0.06
m at the lowest temperature (0.816 K), from the smallest cell to the largest: 0.940, 0.938, 0.936
the largest cell's strongest wavevector at the 29 temperatures below the peak: 0.5 0.5 0 at 29
its highest m there: 0.936

The lowest order after its own relaxation in r²SCAN+U+D4, polymorph S7. A supercell has its own k-mesh, so this energy doesn't compare with the primitive cell's
state         atoms  volume (Å³ an atom)  space group  E (eV)         gap (eV)  moments (μB)
lowest order  72     15.176               P4_2/mcm     -122977.11555  2.97      O +0.56,+0.56,+0.56,+0.56,-0.56,-0.56,-0.56,-0.56 Mn -4.28,-4.28,-4.28,-4.28,+4.28,+4.28,+4.28,+4.28


Our DFT code, the lowest of the runs with spin–orbit coupling, polymorph S7. Fully relativistic potentials give this energy a zero of its own.
Magnetization: |M| = 0.0000 μB,  M = (-0.0000, -0.0000, +0.0000) μB
E sigma→0 (E₀):  -122880.470063 eV
--- Hubbard shell moments (per corrected site; Tr N in electrons; μ in μ_B) ---
  shell 0 (Mn): Tr N=5.1382  μ_S=(-4.7290, +0.7931, -0.0340)  μ_L=(-0.0001, +0.0000, +0.0000)  μ=(-4.7291, +0.7931, -0.0340)
  shell 1 (Mn): Tr N=5.1382  μ_S=(-4.7290, +0.7931, -0.0340)  μ_L=(-0.0001, +0.0000, -0.0000)  μ=(-4.7291, +0.7931, -0.0340)
  shell 2 (Mn): Tr N=5.1382  μ_S=(-4.7290, +0.7931, -0.0340)  μ_L=(-0.0001, +0.0000, -0.0000)  μ=(-4.7291, +0.7931, -0.0340)
  shell 3 (Mn): Tr N=5.1382  μ_S=(-4.7290, +0.7931, -0.0340)  μ_L=(-0.0001, +0.0000, -0.0000)  μ=(-4.7291, +0.7931, -0.0340)
  shell 4 (Mn): Tr N=5.1382  μ_S=(+4.7290, -0.7931, +0.0340)  μ_L=(+0.0001, -0.0000, -0.0000)  μ=(+4.7291, -0.7931, +0.0340)
  (the other shells' lines are left out)



Our DFT code, high-frequency dielectric tensor by linear response in HSE06, polymorph S7, and the hybrid's share of exact exchange
  2.046   -0.000   -0.001
 -0.000    2.046    0.000
 -0.001    0.000    2.132
3 / trace = 3 / 6.224 = 0.482

On the structure relaxed in r2SCAN+EpsX+D4, polymorph S7 (72 atoms, P4_2/mcm, 14.679 Å³ an atom). The gaps are between the points of a coarse k-mesh, and so are upper limits
method and order                E (eV)         gap (eV)  net moment (μB)  moments (μB)
r2SCAN+EpsX+D4, lowest order    -122926.8797   8.911     0.0              O +0.56,+0.56,+0.56,+0.56,-0.56,-0.56,-0.56,-0.56 Mn -4.34,-4.34,-4.34,-4.34,+4.34,+4.34,+4.34,+4.34
r2SCAN+EpsX+D4, parallel spins  -122926.82533  8.53      48.0             O +0.56,+0.56,+0.56,+0.56,+0.56,+0.56,+0.56,+0.56 Mn +4.34,+4.34,+4.34,+4.34,+4.34,+4.34,+4.34,+4.34
HSE06+D4, lowest order          -122761.10786  4.35      0.0              O +0.53,+0.53,+0.53,+0.53,-0.53,-0.53,-0.53,-0.53 Mn -4.27,-4.27,-4.27,-4.27,+4.27,+4.27,+4.27,+4.27

The lowest order's own cell after that relaxation, and its moments over 0.3 μB, polymorph S7
a =   0.0012  -0.0001  -8.0958  (Å; length 8.096)
b =   0.0000 -11.4255  -0.0002  (Å; length 11.425)
c = -11.4259   0.0000  -0.0018  (Å; length 11.426)
element  fractional position   moment (μB)
O        0.1784 0.4995 0.0000  +0.56
O        0.8222 0.4997 0.9998  +0.56
O        0.3221 0.4999 0.9995  +0.56
O        0.6785 0.4998 0.0001  +0.56
Mn       0.5003 0.4998 0.2462  -4.34
Mn       0.0003 0.7460 0.9999  -4.34
Mn       0.5004 0.4998 0.7536  -4.34
Mn       0.0003 0.2535 0.9999  -4.34
O        0.1785 0.9996 0.5000  -0.56
O        0.8222 0.9997 0.4998  -0.56
O        0.3221 0.9999 0.4995  -0.56
O        0.6785 0.9998 0.5001  -0.56
Mn       0.5003 0.9998 0.7462  +4.34
Mn       0.0003 0.2460 0.4999  +4.34
Mn       0.5004 0.9998 0.2536  +4.34
Mn       0.0003 0.7535 0.4999  +4.34

Starting structure, polymorph S8, as r²SCAN+rVV10 relaxed it
atoms  volume (Å³ an atom)
36     14.706

Our DFT code, linear response in r²SCAN+U, polymorph S8, in a first state, with U in = Mn 4.0 eV, cell repeated 1×1×1
Crystal: 36 atoms, lattice volume = 529.402 Å³
Mn (atom 28 and its equivalents): n₀ = 5.1333, χ₀ = -0.0285 eV⁻¹, χ = -0.0266 eV⁻¹, U = 2.577 eV

Our DFT code, linear response in r²SCAN+U, polymorph S8, in the lowest state of an earlier search, with U in = Mn 4.0 eV, cell repeated 1×1×1
Crystal: 36 atoms, lattice volume = 529.402 Å³
Mn (atom 28 and its equivalents): n₀ = 5.1333, χ₀ = -0.0285 eV⁻¹, χ = -0.0266 eV⁻¹, U = 2.577 eV
Mn (atom 29 and its equivalents): n₀ = 5.1333, χ₀ = -0.0285 eV⁻¹, χ = -0.0266 eV⁻¹, U = 2.577 eV

Mean energy of the shell's filled levels (eV), polymorph S8, and the U at which r²SCAN+U meets HSE06: U in + (HSE06 − at U in) / (at U in + 1 − at U in)
element  measured from                      HSE06  at U in  at U in + 1  U (eV)
Mn       the mean of the filled F p levels  2.902  1.277    0.749        0.92

Our DFT code, linear response in r²SCAN+U, polymorph S8, in the lowest state of an earlier search, with U in = Mn 0.92 eV, cell repeated 1×1×1
Crystal: 36 atoms, lattice volume = 529.402 Å³
Mn (atom 28 and its equivalents): n₀ = 5.1599, χ₀ = -0.0419 eV⁻¹, χ = -0.0367 eV⁻¹, U = 3.418 eV
Mn (atom 29 and its equivalents): n₀ = 5.1599, χ₀ = -0.0419 eV⁻¹, χ = -0.0367 eV⁻¹, U = 3.418 eV

Our DFT code, linear response in r²SCAN+U, polymorph S8, in the lowest state of the search below, with U in = Mn 3.42 eV, cell repeated 1×1×1
Crystal: 36 atoms, lattice volume = 529.402 Å³
Mn (atom 28 and its equivalents): n₀ = 5.1380, χ₀ = -0.0305 eV⁻¹, χ = -0.0281 eV⁻¹, U = 2.718 eV
Mn (atom 29 and its equivalents): n₀ = 5.1380, χ₀ = -0.0305 eV⁻¹, χ = -0.0281 eV⁻¹, U = 2.718 eV

U by element, polymorph S8. The U used comes from the state before the last search, as the mean over that element's sites, and the last column is how far it moves when recalculated in that search's lowest state
element  U used (eV)  from             change (eV)
Mn       3.42         linear response  -0.7

Occupation-matrix control in r²SCAN+U, polymorph S8, Mn with 3 electrons: 12 of 12 starts converged, and the lowest 10 end within 1 meV an ion of each other
above lowest (eV an ion)  gap (eV)  moments (μB)
0.0000                    3.08      O |m| 0.56 to 0.56 Mn |m| 4.26 to 4.26

Our DFT code, U-ramping in r²SCAN+U, polymorph S8 (some columns)
ramp step   1: up U = 0.0000 eV  F+E_penalty+E_count = -61487.84498241 eV  (n_scf = 18, accepted)
ramp step   2: up U = 0.2500 eV  F+E_penalty+E_count = -61487.72346190 eV  (n_scf = 10, accepted)
ramp step   3: up U = 0.5000 eV  F+E_penalty+E_count = -61487.60434080 eV  (n_scf = 10, accepted)
ramp step   4: up U = 1.0000 eV  F+E_penalty+E_count = -61487.37296401 eV  (n_scf = 10, accepted)
ramp step   5: up U = 1.5000 eV  F+E_penalty+E_count = -61487.15023508 eV  (n_scf = 11, accepted)
ramp step   6: up U = 2.2500 eV  F+E_penalty+E_count = -61486.83117392 eV  (n_scf = 11, accepted)
ramp step   7: up U = 3.0000 eV  F+E_penalty+E_count = -61486.52873721 eV  (n_scf = 11, accepted)
ramp step   8: up U = 3.4200 eV  F+E_penalty+E_count = -61486.36611050 eV  (n_scf = 10, accepted)

The routes to the ground state at that U, polymorph S8. Each is named for its start, which the run is free to leave. The fillings tried have the nominal charge's count of electrons, or one within an electron of it. Where none of them beat the state that the search began with, an element's lowest filling is that state's
route                          E (eV)        gap (eV)  moments (μB)
lowest of all                  -61486.39786  3.096     O +0.56,+0.56,+0.56,+0.56 Mn +4.26,-4.26,-4.26,+4.26
each element's lowest filling  -61486.36611  3.08      O +0.56,+0.56,+0.56,+0.56 Mn +4.26,+4.26,+4.26,+4.26
Our code's search              -61486.39786  3.096     O +0.56,+0.56,+0.56,+0.56 Mn +4.26,-4.26,-4.26,+4.26
U-ramping                      -61486.36611  3.08      O +0.56,+0.56,+0.56,+0.56 Mn +4.26,+4.26,+4.26,+4.26

The state that goes on, after relaxation of the cell and atoms in r²SCAN+U+D4, polymorph S8
state      atoms  volume (Å³ an atom)  space group  E (eV)        gap (eV)  moments (μB)
filling 1  36     14.974               P222         -61488.24297  3.093     O +0.56,+0.56,+0.56,+0.56 Mn +4.29,+4.29,+4.29,+4.29

The primitive cell to which the supercells and wavevectors below refer, and its spins, polymorph S8
a =   8.1089   0.0017   0.0004  (Å; length 8.109)
b =   0.0017   8.1299   0.0000  (Å; length 8.130)
c =   0.0004   0.0000   8.1769  (Å; length 8.177)
element  fractional position   moment (μB)
O        0.0001 0.0741 0.4996  +0.56
O        0.5743 0.0003 0.9996  +0.56
Mn       0.2484 0.7533 0.2497  +4.29
Mn       0.2482 0.2475 0.7497  +4.29
Mn       0.7521 0.7533 0.7498  +4.29
Mn       0.7520 0.2473 0.2496  +4.29

Collinear spin orders in r²SCAN+U, polymorph S8, with each oxygen molecule as one spin at its centre: the lowest 14 of 25, each against parallel spins in its own supercell (rows of the matrix on the primitive cell)
supercell    spins         above parallel (meV a primitive cell)  gap (eV)
100/020/001  udududdududu  -31.605                                3.12
110/020/001  uuuddududuud  -29.282                                3.12
100/011/002  uuududdududu  -29.250                                3.12
100/011/002  uuuudduddduu  -28.638                                3.11
110/020/001  uududuududud  -28.633                                3.12
100/010/001  uuuddu        -26.915                                3.11
100/010/001  uuuudd        -26.553                                3.10
100/010/001  ududdu        -26.496                                3.11
100/010/001  uuudud        -26.469                                3.11
100/010/001  uduudd        -26.122                                3.11
100/010/001  ududud        -26.118                                3.11
200/010/001  uudduuduuudd  -25.422                                3.11
200/010/001  uudddduduuuu  -24.061                                3.12
100/010/001  uudddd        -23.378                                3.12

The order that is called the lowest from here on, polymorph S8
udududdududu in 100/020/001

Heisenberg fit, E = −Σ J s·s′ over pairs of unit spins within 7.0 Å, polymorph S8: 25 orders, rms energy 23.291 meV, rms miss of an order that is left out 0.375 meV
pair   distance (Å)  pairs a cell  J (meV)  error (meV)
Mn–Mn  5.69–5.69     2             -0.397   0.025
Mn–Mn  5.73–5.74     10            -0.439   0.009
Mn–Mn  5.75–5.76     2             -0.457   0.025
Mn–Mn  5.78–5.80     6             -0.504   0.010
Mn–Mn  5.80–5.80     4             -0.522   0.013
Mn–O   3.50–3.52     8             -1.472   0.014
Mn–O   6.71–6.71     4             0.009    0.017
Mn–O   6.74–6.74     4             -0.010   0.017
Mn–O   6.76–6.77     16            0.003    0.007
O–O    5.76–5.76     4             0.054    0.015

Our DFT code, HSE06, polymorph S8, the lowest order, run in supercell 100/020/001
Crystal: 72 atoms, lattice volume = 1078.108 Å³
Magnetization: 0.0000 μB (308.0000 up, 308.0000 down)
Absolute magnetization: 47.9313 μB (∫|ρ↑−ρ↓|, with the PAW one-centre terms)
E sigma→0 (E₀):  -122754.215630 eV

Our DFT code, HSE06, polymorph S8, a rival (uuuddu in 100/010/001), run in supercell 100/020/001
Crystal: 72 atoms, lattice volume = 1078.108 Å³
Magnetization: 8.0000 μB (312.0000 up, 304.0000 down)
Absolute magnetization: 47.9571 μB (∫|ρ↑−ρ↓|, with the PAW one-centre terms)
E sigma→0 (E₀):  -122754.196049 eV

That rival above the lowest order, polymorph S8. It is the closest among the orders that fit one supercell with the lowest, kept their moments before the hybrid and differ from it in the fitted pairs' alignments. The hybrid's difference is rounded to a hundredth of a meV
functional  meV a primitive cell
r²SCAN+U    4.691
HSE06       9.790
other orders that lie below that rival in r²SCAN+U and weren't run in HSE06: 4, the nearest within 2.323 meV of the lowest

Classical Monte Carlo on the fitted couplings, without anisotropy, polymorph S8. The order parameter m is the root of the spins' share in their strongest wavevector, and the other columns are the largest cell's. χ is from the net moment's mean square with nothing subtracted, so in a cell with a net moment it grows with the cell
T (K)  m, 384 spins  m, 1296 spins  m, 3072 spins  C (k_B a spin)  χ (μB/T a spin)  net moment / saturation  wavevector
1.25   0.768         0.747          0.744          0.88            0.113            0.004                    0 0.5 0
1.67   0.733         0.713          0.706          0.86            0.106            0.005                    0 0.5 0
2.06   0.698         0.677          0.670          0.88            0.112            0.005                    0 0.5 0
2.73   0.633         0.604          0.595          1.17            0.122            0.006                    0 0.5 0
3.63   0.530         0.476          0.465          1.08            0.122            0.007                    0 0.5 0
4.81   0.327         0.209          0.153          0.96            0.114            0.008                    0.125 0.5 0
5.95   0.253         0.159          0.114          0.59            0.113            0.009                    0 0.5 0.125
7.9    0.240         0.140          0.097          0.54            0.0992           0.010                    0 0.5 0.125
10     0.233         0.135          0.091          0.50            0.106            0.011                    0 0.5 0.125

Peaks in that Monte Carlo, polymorph S8
spins  peak of m's variance (K)  maximum of smoothed C (K)  its height (k_B a spin)
384    4.13                      3.89                       1.26
1296   4.27                      4.18                       1.35
3072   4.14                      4.18                       1.30
peak of m's variance for 8 sets of couplings drawn from the fit's errors, each cooled through half as many temperatures, 384 spins (K): 4.39, 4.4, 4.37, 3.84, 4.32, 3.52, 4.89, 3.78
their standard deviation (K): 0.44
m at the lowest temperature (0.664 K), from the smallest cell to the largest: 0.820, 0.807, 0.799
the largest cell's strongest wavevector at the 27 temperatures below the peak: 0 0.5 0 at 27
its highest m there: 0.799

The lowest order after its own relaxation in r²SCAN+U+D4, polymorph S8. A supercell has its own k-mesh, so this energy doesn't compare with the primitive cell's
state         atoms  volume (Å³ an atom)  space group  E (eV)         gap (eV)  moments (μB)
lowest order  72     14.963               P222         -122976.55028  3.124     O +0.56,-0.56,-0.56,+0.56,-0.56,+0.56,+0.56,-0.56 Mn +4.29,-4.29,+4.29,-4.29,-4.29,+4.29,-4.29,+4.29

